# Searches of neighbouring compositions: CsAl3HgH12

DFT here is VASP in r²SCAN+rVV10. “The potential” is a learned interatomic potential.

CsAl4HgH15, as DFT relaxed it:
P1; a 7.365, b 8.489, c 9.288, α 63.9, β 82.1, γ 77.9
Cs 0.541 0.865 0.880
Cs 0.653 0.505 0.576
Al 0.024 0.573 0.866
Al 0.075 0.149 0.108
Al 0.174 0.789 0.594
Al 0.126 0.214 0.351
Al 0.996 0.094 0.862
Al 0.075 0.650 0.106
Al 0.196 0.271 0.596
Al 0.123 0.714 0.352
Hg 0.678 0.014 0.457
Hg 0.578 0.407 0.208
H 0.805 0.116 0.782
H 0.999 0.283 0.490
H 0.550 0.881 0.216
H 0.883 0.166 0.011
H 0.005 0.803 0.740
H 0.945 0.226 0.243
H 0.311 0.198 0.451
H 0.207 0.626 0.949
H 0.048 0.936 0.238
H 0.160 0.049 0.727
H 0.550 0.266 0.953
H 0.999 0.873 0.999
H 0.260 0.138 0.214
H 0.094 0.003 0.471
H 0.367 0.804 0.649
H 0.830 0.556 0.814
H 0.995 0.736 0.511
H 0.456 0.282 0.922
H 0.899 0.608 0.035
H 0.033 0.316 0.732
H 0.946 0.667 0.276
H 0.301 0.754 0.424
H 0.195 0.079 0.968
H 0.148 0.429 0.223
H 0.193 0.559 0.720
H 0.652 0.862 0.197
H 0.108 0.359 0.986
H 0.249 0.701 0.181
H 0.195 0.491 0.458
H 0.390 0.251 0.672
Cs has 11 or 14 H at 2.92–3.50 Å; Al has 6 H at 1.62–1.85 Å; Hg has 6 or 8 H at 2.81–3.30 Å; H–H contacts of 0.75 Å.

The relaxation of CsAl4HgH15 on the coarser k-mesh, printed by the script:
step   energy/eV  volume/Å³  force/(eV/Å)  pressure/GPa  cycles
   1  -309.73105    507.632        0.0891         0.381      10
   2  -309.71165    497.536        0.0898         0.799       9
   3  -309.74384    510.032        0.0514        -0.131      11
   4  -309.74354    510.235        0.2831        -0.054      10
   5  -309.74216    511.159        0.0666        -0.231      14
   6  -309.74471    508.774        0.0466        -0.095      10
   7  -309.74603    509.441        0.0219        -0.109      10

VASP's OSZICAR for CsAl4HgH15, on the final 3×3×3 k-mesh:
       N       E                     dE             d eps       ncg     rms          rms(c)
DAV:   1    -0.309765840636E+03   -0.30977E+03   -0.38981E+00  3288   0.883E+00    0.448E+00
DAV:   2    -0.309756944818E+03    0.88958E-02   -0.29209E-01  4536   0.255E+00    0.349E+00
DAV:   3    -0.309753065349E+03    0.38795E-02   -0.11299E-01  4336   0.186E+00    0.603E-01
DAV:   4    -0.309749989366E+03    0.30760E-02   -0.27754E-02  4176   0.104E+00    0.599E-01
DAV:   5    -0.309750509885E+03   -0.52052E-03   -0.25633E-03  4216   0.211E-01    0.158E-01
DAV:   6    -0.309750468044E+03    0.41841E-04   -0.46399E-04  4256   0.133E-01    0.170E-01
DAV:   7    -0.309750598304E+03   -0.13026E-03   -0.72097E-05  3592   0.404E-02    0.482E-02
DAV:   8    -0.309750555511E+03    0.42793E-04   -0.14993E-05  2360   0.247E-02    0.216E-02
DAV:   9    -0.309750564336E+03   -0.88250E-05   -0.78694E-06  1864   0.135E-02
   1 F= -.30975056E+03 E0= -.30975056E+03  d E =-.463525E-33

Cs2Al4HgH16, as DFT relaxed it:
P1; a 5.625, b 7.298, c 8.871, α 98.5, β 90.4, γ 111.7
Cs 0.378 0.662 0.463
Cs 0.162 0.264 0.916
Al 0.688 0.315 0.626
Al 0.923 0.692 0.113
Al 0.630 0.206 0.232
Al 0.425 0.841 0.049
Hg 0.072 0.078 0.464
H 0.803 0.814 0.774
H 0.442 0.324 0.214
H 0.135 0.900 0.060
H 0.504 0.434 0.678
H 0.929 0.805 0.758
H 0.480 0.970 0.258
H 0.654 0.281 0.438
H 0.893 0.684 0.293
H 0.596 0.099 0.683
H 0.370 0.740 0.870
H 0.584 0.089 0.033
H 0.226 0.643 0.128
H 0.697 0.803 0.095
H 0.988 0.446 0.666
H 0.796 0.499 0.983
H 0.936 0.290 0.228
Cs has 10 or 14 H at 2.95–3.50 Å; Al has 4 to 6 H at 1.60–1.92 Å; Hg has 9 H at 2.85–3.36 Å; H–H contacts of 0.75 Å.

The relaxation of Cs2Al4HgH16 on the coarser k-mesh, printed by the script:
step   energy/eV  volume/Å³  force/(eV/Å)  pressure/GPa  cycles
   1  -185.83968    335.961        0.1266         0.172      10
   2  -185.83689    329.284        0.1308         0.422       9
   3  -185.84938    334.056        0.0413        -0.089      11
   4  -185.84985    333.901        0.0138         -0.12      11

VASP's OSZICAR for Cs2Al4HgH16, on the final 5×4×3 k-mesh:
       N       E                     dE             d eps       ncg     rms          rms(c)
DAV:   1    -0.185855262288E+03   -0.18586E+03   -0.21199E+00  4360   0.797E+00    0.347E+00
DAV:   2    -0.185848945520E+03    0.63168E-02   -0.14765E-01  6480   0.225E+00    0.297E+00
DAV:   3    -0.185847793531E+03    0.11520E-02   -0.55238E-02  6072   0.153E+00    0.518E-01
DAV:   4    -0.185846652238E+03    0.11413E-02   -0.14100E-02  5712   0.888E-01    0.600E-01
DAV:   5    -0.185846735662E+03   -0.83424E-04   -0.10028E-03  5384   0.155E-01    0.135E-01
DAV:   6    -0.185846683581E+03    0.52081E-04   -0.45332E-04  6056   0.169E-01    0.115E-01
DAV:   7    -0.185846678491E+03    0.50905E-05   -0.38244E-05  4480   0.286E-02
   1 F= -.18584668E+03 E0= -.18584668E+03  d E =-.196664E-14

H, as DFT relaxed it:
I4/mmm; a 3.337, b 3.337, c 4.481, α 90.0, β 90.0, γ 90.0
H 4e 0.000 0.000 0.917
H–H contacts of 0.74 Å.

The relaxation of H on the coarser k-mesh, printed by the script:
step  energy/eV  volume/Å³  force/(eV/Å)  pressure/GPa  cycles
   1   -6.82535      23.56        0.0418        -0.071       6
   2   -6.82517     23.091        0.0496        -0.036       6
   3   -6.82555     24.623        0.0082        -0.163       8
   4   -6.82559     25.058        0.0033        -0.183      10
   5   -6.82563     25.383        0.0002        -0.197       8
   6   -6.82574     25.602        0.0082        -0.185       7
   7   -6.82579     25.501             0          -0.2       7
   8   -6.82585     25.142        0.0129        -0.216       7
   9   -6.82586     24.956        0.0004         -0.19       6

VASP's OSZICAR for H, on the final 12×12×14 k-mesh:
       N       E                     dE             d eps       ncg     rms          rms(c)
DAV:   1    -0.682567062183E+01   -0.68257E+01   -0.37428E-02 14716   0.824E-01    0.790E-02
DAV:   2    -0.682577607985E+01   -0.10546E-03   -0.33707E-04 18918   0.681E-02    0.543E-02
DAV:   3    -0.682588350008E+01   -0.10742E-03   -0.19390E-04 15118   0.629E-02    0.107E-02
DAV:   4    -0.682587500571E+01    0.84944E-05   -0.16418E-05 15070   0.179E-02    0.649E-03
DAV:   5    -0.682587942210E+01   -0.44164E-05   -0.47685E-06 16522   0.105E-02    0.102E-03
DAV:   6    -0.682587900445E+01    0.41765E-06   -0.10377E-07 16858   0.145E-03
   1 F= -.68258790E+01 E0= -.68258790E+01  d E =-.757500E-16

The lowest states of the two searches for Cs2Al5Hg2H21, in the potential:
group  atoms  Å³/atom  meV/atom
P1        60    15.62       0.0
P1        30    15.05       0.6
P1        60    15.11       0.6
P1        60    15.18       0.8
P1        30    15.03       0.8
P1        30    15.33       0.9
P1        60    15.10       1.2
P1        30    15.89       3.0
P1        60    15.10       3.5
P1        30    15.12       4.1
P1        30    15.54       4.9
P1        30    15.12       5.0

The lowest of them:
P1; a 5.820, b 9.475, c 17.837, α 94.1, β 95.5, γ 105.8
Cs 0.687 0.169 0.574
Cs 0.894 0.466 0.799
Cs 0.220 0.268 0.134
Cs 0.428 0.677 0.408
Al 0.624 0.056 0.788
Al 0.219 0.142 0.748
Al 0.669 0.207 0.965
Al 0.540 0.770 0.742
Al 0.356 0.495 0.617
Al 0.987 0.911 0.289
Al 0.543 0.034 0.299
Al 0.084 0.013 0.458
Al 0.846 0.605 0.243
Al 0.776 0.470 0.061
Hg 0.219 0.805 0.937
Hg 0.966 0.728 0.597
Hg 0.856 0.865 0.051
Hg 0.370 0.825 0.119
H 0.216 0.354 0.922
H 0.919 0.095 0.773
H 0.581 0.582 0.910
H 0.560 0.177 0.732
H 0.678 0.176 0.866
H 0.888 0.144 0.991
H 0.149 0.103 0.659
H 0.792 0.735 0.755
H 0.301 0.684 0.773
H 0.738 0.386 0.957
H 0.816 0.930 0.474
H 0.215 0.420 0.948
H 0.297 0.304 0.791
H 0.559 0.424 0.653
H 0.602 0.645 0.887
H 0.339 0.492 0.527
H 0.297 0.013 0.795
H 0.099 0.430 0.647
H 0.454 0.674 0.648
H 0.543 0.924 0.701
H 0.620 0.903 0.829
H 0.189 0.307 0.356
H 0.288 0.903 0.296
H 0.827 0.465 0.458
H 0.030 0.038 0.233
H 0.071 0.044 0.368
H 0.279 0.924 0.474
H 0.562 0.129 0.229
H 0.081 0.564 0.276
H 0.595 0.550 0.276
H 0.173 0.176 0.502
H 0.394 0.128 0.971
H 0.149 0.355 0.329
H 0.604 0.121 0.382
H 0.700 0.292 0.073
H 0.778 0.411 0.424
H 0.057 0.537 0.059
H 0.684 0.906 0.295
H 0.555 0.535 0.043
H 0.780 0.501 0.160
H 0.897 0.769 0.210
H 0.939 0.770 0.342
Cs has 9 to 12 H at 2.79–3.57 Å; Al has 4 to 6 H at 1.58–1.86 Å; Hg has 6 to 11 H at 2.89–3.65 Å; H–H contacts of 0.75 Å.

The lowest states of the two searches for CsAl4HgH15, in the potential:
group  atoms  Å³/atom  meV/atom
P1        42    12.09       0.0
P1        42    12.24       0.9
P1        42    12.26       1.0
P1        42    12.27       1.0
P1        42    12.24       1.0
P1        42    12.30       7.6
P1        42    13.65      18.8
P1        42    13.16      19.0
P1        42    13.61      20.9
P1        42    13.95      21.0
P1        42    13.53      21.7
P1        42    14.09      22.6

The lowest of them:
P1; a 7.394, b 8.459, c 9.254, α 63.9, β 82.2, γ 78.0
Cs 0.539 0.867 0.878
Cs 0.653 0.504 0.581
Al 0.024 0.574 0.865
Al 0.075 0.150 0.107
Al 0.175 0.788 0.594
Al 0.125 0.214 0.350
Al 0.997 0.094 0.862
Al 0.075 0.651 0.106
Al 0.196 0.271 0.596
Al 0.123 0.714 0.352
Hg 0.681 0.011 0.455
Hg 0.578 0.415 0.216
H 0.807 0.115 0.782
H 0.998 0.282 0.490
H 0.547 0.879 0.214
H 0.886 0.166 0.010
H 0.007 0.804 0.739
H 0.946 0.226 0.243
H 0.309 0.197 0.451
H 0.206 0.626 0.949
H 0.051 0.936 0.238
H 0.160 0.049 0.727
H 0.553 0.260 0.958
H 0.003 0.874 0.999
H 0.259 0.139 0.213
H 0.095 0.002 0.470
H 0.365 0.804 0.650
H 0.832 0.558 0.812
H 0.996 0.735 0.511
H 0.458 0.282 0.927
H 0.900 0.611 0.033
H 0.033 0.316 0.731
H 0.947 0.668 0.275
H 0.300 0.752 0.425
H 0.196 0.081 0.967
H 0.146 0.429 0.223
H 0.192 0.558 0.720
H 0.648 0.857 0.197
H 0.105 0.360 0.987
H 0.248 0.701 0.182
H 0.192 0.491 0.457
H 0.388 0.251 0.672
Cs has 11 H at 2.90–3.34 Å; Al has 6 H at 1.61–1.85 Å; Hg has 6 or 9 H at 2.83–3.42 Å; H–H contacts of 0.75 Å.

The lowest states of the two searches for Cs2Al5HgH19, in the potential:
group  atoms  Å³/atom  meV/atom
P1        54    14.66       0.0
P1        54    14.45       2.0
P1        54    14.63       3.5
P1        54    14.57       3.6
P1        54    14.46       5.1
P1        54    14.65       5.3
P1        54    14.21      11.1
P1        54    14.17      11.5
P1        54    13.93      11.6
P1        54    13.99      11.6
P1        27    15.39      11.8
P1        27    15.07      11.8

The lowest of them:
P1; a 7.472, b 7.960, c 13.670, α 99.0, β 98.6, γ 93.2
Cs 0.250 0.297 0.053
Cs 0.743 0.692 0.615
Cs 0.805 0.758 0.026
Cs 0.125 0.234 0.610
Al 0.595 0.608 0.290
Al 0.202 0.595 0.839
Al 0.553 0.354 0.830
Al 0.784 0.298 0.366
Al 0.907 0.919 0.387
Al 0.063 0.067 0.256
Al 0.387 0.967 0.812
Al 0.897 0.128 0.820
Al 0.184 0.693 0.276
Al 0.375 0.382 0.354
Hg 0.235 0.688 0.565
Hg 0.475 0.006 0.493
H 0.491 0.968 0.155
H 0.734 0.232 0.866
H 0.490 0.992 0.104
H 0.763 0.472 0.304
H 0.626 0.653 0.182
H 0.156 0.590 0.949
H 0.432 0.183 0.769
H 0.536 0.553 0.403
H 0.206 0.517 0.338
H 0.870 0.401 0.475
H 0.954 0.906 0.506
H 0.718 0.779 0.368
H 0.875 0.928 0.259
H 0.046 0.750 0.357
H 0.922 0.237 0.285
H 0.650 0.467 0.764
H 0.328 0.449 0.795
H 0.345 0.763 0.852
H 0.033 0.593 0.752
H 0.742 0.312 0.062
H 0.547 0.433 0.945
H 0.790 0.316 0.115
H 0.190 0.896 0.244
H 0.015 0.073 0.137
H 0.434 0.057 0.927
H 0.936 0.986 0.891
H 0.094 0.061 0.385
H 0.787 0.096 0.403
H 0.407 0.735 0.300
H 0.339 0.330 0.460
H 0.249 0.211 0.274
H 0.436 0.436 0.244
H 0.562 0.250 0.343
H 0.093 0.593 0.168
H 0.062 0.275 0.839
H 0.832 0.065 0.702
H 0.187 0.966 0.749
H 0.553 0.898 0.760
Cs has 7 to 10 H at 2.79–3.37 Å; Al has 4 to 6 H at 1.59–1.91 Å; Hg has 6 or 9 H at 2.90–3.47 Å; H–H contacts of 0.75 Å.

The lowest states of the two searches for CsAl5Hg2H20, in the potential:
group  atoms  Å³/atom  meV/atom
P1        56    12.76       0.0
P1        56    12.86       0.5
P1        56    12.98       1.4
P1        56    13.41       1.5
P1        56    12.68       1.6
P1        56    12.65       1.6
P1        56    13.96       8.0
P1        56    14.39      11.6
P1        56    14.22      12.2
P1        56    14.34      12.9
P1        56    14.37      12.9
P1        56    14.37      13.0

The lowest of them:
P1; a 5.804, b 9.713, c 13.129, α 92.4, β 97.4, γ 102.6
Cs 0.139 0.754 0.603
Cs 0.071 0.341 0.862
Al 0.155 0.839 0.268
Al 0.507 0.757 0.865
Al 0.616 0.806 0.175
Al 0.236 0.609 0.116
Al 0.687 0.556 0.020
Al 0.164 0.359 0.259
Al 0.579 0.511 0.698
Al 0.618 0.307 0.171
Al 0.235 0.103 0.121
Al 0.675 0.052 0.019
Hg 0.985 0.353 0.557
Hg 0.765 0.045 0.626
Hg 0.403 0.198 0.482
Hg 0.830 0.085 0.390
H 0.980 0.957 0.842
H 0.479 0.637 0.209
H 0.997 0.587 0.026
H 0.084 0.939 0.874
H 0.625 0.886 0.963
H 0.124 0.445 0.154
H 0.096 0.678 0.211
H 0.236 0.715 0.882
H 0.463 0.376 0.252
H 0.492 0.343 0.704
H 0.415 0.584 0.768
H 0.577 0.842 0.767
H 0.356 0.776 0.086
H 0.715 0.470 0.131
H 0.213 0.437 0.371
H 0.847 0.816 0.268
H 0.746 0.717 0.093
H 0.359 0.064 0.760
H 0.299 0.092 0.714
H 0.695 0.668 0.919
H 0.574 0.713 0.461
H 0.485 0.142 0.211
H 0.991 0.074 0.034
H 0.594 0.781 0.435
H 0.526 0.567 0.585
H 0.124 0.953 0.180
H 0.109 0.190 0.215
H 0.631 0.419 0.939
H 0.456 0.868 0.260
H 0.377 0.025 0.039
H 0.664 0.127 0.912
H 0.857 0.569 0.744
H 0.384 0.540 0.030
H 0.712 0.969 0.137
H 0.197 0.869 0.391
H 0.855 0.330 0.262
H 0.747 0.216 0.091
H 0.793 0.589 0.373
H 0.891 0.550 0.380
H 0.354 0.268 0.081
Cs has 11 or 12 H at 2.95–3.60 Å; Al has 4 to 6 H at 1.59–1.79 Å; Hg has 5 to 8 H at 2.90–3.68 Å; H–H contacts of 0.75 Å.

The lowest states of the two searches for CsAl4Hg2H17, in the potential:
group  atoms  Å³/atom  meV/atom
P1        24    13.94       0.0
P1        24    13.81       0.4
P1        48    13.82       3.6
P1        24    13.78       4.0
P1        48    13.41       4.7
P1        24    13.79       5.1
P1        48    14.24       8.3
P1        48    14.23       8.5
P1        48    13.92      10.6
P1        24    13.96      10.9
P1        48    13.79      11.0
P1        48    14.15      11.6

The lowest of them:
P1; a 6.148, b 6.705, c 8.348, α 82.8, β 80.5, γ 82.3
Cs 0.235 0.501 0.729
Al 0.397 0.590 0.187
Al 0.534 0.953 0.108
Al 0.670 0.314 0.028
Al 0.053 0.941 0.047
Hg 0.948 0.973 0.443
Hg 0.826 0.466 0.454
H 0.595 0.811 0.665
H 0.395 0.155 0.500
H 0.389 0.419 0.047
H 0.452 0.797 0.281
H 0.755 0.449 0.860
H 0.614 0.109 0.933
H 0.306 0.462 0.356
H 0.497 0.755 0.010
H 0.141 0.718 0.151
H 0.262 0.046 0.103
H 0.571 0.151 0.205
H 0.115 0.914 0.857
H 0.928 0.184 0.056
H 0.804 0.857 0.116
H 0.677 0.485 0.166
H 0.383 0.088 0.578
H 0.567 0.806 0.756
Cs has 9 H at 2.92–3.50 Å; Al has 5 or 6 H at 1.60–1.80 Å; Hg has 3 or 10 H at 2.69–3.39 Å; H–H contacts of 0.75 Å.

The lowest states of the two searches for Cs2Al4HgH16, in the potential:
group  atoms  Å³/atom  meV/atom
P1        23    14.61       0.0
P1        23    15.25       2.9
P1        23    15.17       3.1
P1        23    15.25       4.9
P1        46    15.56       5.8
P1        46    15.51       6.3
Cm        46    15.85       6.9
P1        46    15.73       7.1
P1        46    15.76       7.4
P1        46    15.71       7.4
P1        46    16.12       7.4
P1        46    15.79       7.5

The lowest of them:
P1; a 5.626, b 7.294, c 8.923, α 97.9, β 90.5, γ 111.8
Cs 0.370 0.651 0.455
Cs 0.165 0.271 0.918
Al 0.688 0.315 0.625
Al 0.922 0.695 0.112
Al 0.628 0.203 0.234
Al 0.426 0.841 0.048
Hg 0.065 0.068 0.469
H 0.806 0.821 0.775
H 0.444 0.321 0.214
H 0.137 0.901 0.059
H 0.504 0.433 0.675
H 0.930 0.809 0.762
H 0.479 0.967 0.259
H 0.652 0.276 0.439
H 0.895 0.684 0.289
H 0.600 0.102 0.685
H 0.373 0.741 0.872
H 0.583 0.088 0.035
H 0.228 0.645 0.127
H 0.698 0.806 0.095
H 0.988 0.447 0.663
H 0.797 0.504 0.983
H 0.933 0.287 0.228
Cs has 10 or 14 H at 2.94–3.51 Å; Al has 4 or 5 H at 1.60–1.90 Å; Hg has 10 H at 2.84–3.38 Å; H–H contacts of 0.75 Å.
